# Powder patterns and thermal motion: Mn2NiHgO6, polymorph F1

DFT here is VASP in r²SCAN+rVV10.

The nominal charges in Mn2NiHgO6 are Mn +4, Ni +2, Hg +2 and O -2.

Conventional cell of polymorph F1 at 300 K, from DFT's static cell and the learned potential's expansion by zero-point and thermal motion together
Polymorph F1's values are those of ordering F1-1 (P-1, 20 atoms) alone. It stands for 100% of the weight at 300 K, which is its own and that of any other orderings that weren't calculated and are assigned to it. It is periodic, so disorder among the sites isn't included.
| Space group | a (Å) | b | c | α (°) | β | γ |
| --- | --- | --- | --- | --- | --- | --- |
| P-1 | 4.973 | 5.932 | 8.181 | 74.9 | 80.8 | 74.2 |

Its highest X-ray peaks from 2θ = 3.1° to 70°, simulated for a wavelength of 1.5406 Å and lines 0.12° wide, each given by the reflection that adds the most at its top, and how far the learned potential's own cell would shift that
| h k l | d (Å) | 2θ (°) | Peak's height (highest = 100) | Shift in 2θ (°) |
| --- | --- | --- | --- | --- |
| 0 0 1 | 7.863 | 11.24 | 60 | −0.03 |
| 1 0 1 | 4.257 | 20.85 | 91 | −0.06 |
| 0 1 2 | 3.623 | 24.55 | 86 | 0.05 |
| 1 1 2 | 3.301 | 26.99 | 65 | −0.04 |
| 1 −1 0 | 3.247 | 27.44 | 100 | 0.03 |
| 1 2 0 | 2.702 | 33.13 | 66 | 0.01 |

Mean square displacements in F1 at 300 K, in the learned potential (Å²)
| O | Mn | Ni | Hg |
| --- | --- | --- | --- |
| 0.0061 | 0.0040 | 0.0053 | 0.0096 |

Limits and warnings
Texture, absorption, anomalous scattering and diffuse scattering are left out.
Each ordering is periodic, so lines that come only from its order would be weaker, broader or absent in a disordered sample.
The neutron pattern is the nuclei's alone, with no magnetic lines.
Neutrons are strongly absorbed by natural Hg, and that absorption is left out.
For Hg in F1 44% of the rms force isn't harmonic at 600 K, so that element's motion is rough from there.
No separate long-range electric term is added to the phonons, so the splitting of longitudinal from transverse optical modes is missing at Γ and rough near it.
Fluorescence from Mn would raise the background at this wavelength (copper Kα₁).
